# Powder patterns and thermal motion: Cs6KTlZn6Au4Cl24, polymorph F3

DFT here is VASP in r²SCAN+rVV10.

The nominal charges in Cs6KTlZn6Au4Cl24 are Cs +1, K +1, Tl +1, Zn +2, Au +1 and Cl -1.

Conventional cell of ordering S3 at 300 K, from DFT's static cell and the learned potential's expansion by zero-point and thermal motion together
Polymorph F3 is an ensemble of orderings. Patterns were simulated for ordering S3 (P1, 42 atoms) and ordering F3-2 (P1, 42 atoms), which stand for 94% and 6% of its weight at 300 K, each for itself and for any uncalculated orderings that are assigned to it. The drawn pattern is their sum with those weights. Each is a periodic ordering, so disorder within a crystal isn't included. The tables here are for ordering S3 alone.
| Space group | a (Å) | b | c | α (°) | β | γ |
| --- | --- | --- | --- | --- | --- | --- |
| P1 | 9.677 | 10.011 | 14.042 | 97.3 | 103.7 | 90.2 |

Its highest X-ray peaks from 2θ = 3.1° to 70°, simulated for a wavelength of 1.5406 Å and lines 0.12° wide, each given by the reflection that adds the most at its top, and how far the learned potential's own cell would shift that
| h k l | d (Å) | 2θ (°) | Peak's height (highest = 100) | Shift in 2θ (°) |
| --- | --- | --- | --- | --- |
| 0 0 1 | 13.525 | 6.53 | 100 | −0.03 |
| 1 −1 2 | 4.651 | 19.07 | 53 | 0.04 |
| 0 2 1 | 4.473 | 19.83 | 43 | −0.13 |
| 2 1 −2 | 4.088 | 21.72 | 57 | −0.02 |
| 1 −3 0 | 3.155 | 28.26 | 57 | −0.05 |
| 1 2 −4 | 3.012 | 29.63 | 59 | 0.00 |

Mean square displacements in ordering S3 at 300 K, in the learned potential (Å²)
| Cl | K | Zn | Cs | Au | Tl |
| --- | --- | --- | --- | --- | --- |
| 0.0525 | 0.0568 | 0.0357 | 0.0481 | 0.0578 | 0.0661 |

Limits and warnings
Texture, absorption, anomalous scattering and diffuse scattering are left out.
No thermal expansion could be calculated for ordering F3-2, so its cell is the static one, and a warm sample's lines would shift.
Each ordering is periodic, so lines that come only from its order would be weaker, broader or absent in a disordered sample.
With the force constants interpolated between the supercell's own wave vectors, ordering S3 has imaginary modes down to 0.09i THz, which are left out of any sum that meets them. At q = (0, 1/5, 0) in the conventional cell's reciprocal axes, interpolation gives 0.09i THz, and a supercell that holds that wave vector gives 0.18 THz. So that mode is an artefact of the interpolation.
With the force constants interpolated between the supercell's own wave vectors, ordering F3-2 has imaginary modes down to 0.08i THz, which are left out of any sum that meets them. At q = (−1/15, −1/15, −4/15) in the conventional cell's reciprocal axes, interpolation gives 0.08i THz, and a supercell that holds that wave vector gives 0.14 THz. So that mode is an artefact of the interpolation.
In ordering S3 53% of the rms force at 600 K isn't harmonic, so its values at that temperature and above are rough.
For Tl in ordering S3 48% of the rms force isn't harmonic at 300 K, so that element's motion is rough from there.
In ordering F3-2 74% of the rms force at 600 K isn't harmonic, so its values at that temperature and above are rough.
For Tl in ordering F3-2 53% of the rms force isn't harmonic at 300 K, so that element's motion is rough from there.
No separate long-range electric term is added to the phonons, so the splitting of longitudinal from transverse optical modes is missing at Γ and rough near it.




Further known sources of error: the form of the fit or interpolation.